# HSE06 under pressure for S8: In4TeCl16

Its self-consistent runs, the preliminary ones and those for corrections included. Energies and band edges depend on the cutoff and k-points, and different programs and functionals share no zero. A gap that is reported also takes in k-points off these meshes
| Program | Functional | Cutoff (eV) | Cell | Å³/atom | k-points | Energy (eV) | Band edges on its mesh (eV) | Pressure (GPa) | Largest force (eV/Å) |
| --- | --- | --- | --- | --- | --- | --- | --- | --- | --- |
| Our DFT code | r2scan+rvv10 | 500 | In8Te2Cl32 | 29.818 | 13 | −93568.44159 | 1.4263 4.7788 | 0.075 | 0.0018 |
| Our DFT code | r2scan+rvv10 | 500 | In8Te2Cl32 | 30.118 | 13 | −93568.44138 | 1.3270 4.7021 | 0.001 | 0.0005 |
| Our DFT code | r2scan+rvv10 | 500 | In8Te2Cl32 | 30.118 | 13 | −93568.43481 | 1.3165 4.6719 | −0.085 | 0.0012 |
| Our DFT code | r2scan+rvv10 | 500 | In8Te2Cl32 | 30.118 | 13 | −93568.43561 | 1.3383 4.6837 | −0.073 | 0.0011 |
| Our DFT code | r2scan+rvv10 | 500 | In8Te2Cl32 | 29.818 | 13 | −93568.43740 | 1.4263 4.7773 | 0.073 | 0.0008 |
| Our DFT code | r2scan+rvv10 | 500 | In8Te2Cl32 | 29.227 | 13 | −93568.41144 | 1.6276 4.9487 | 0.315 | 0.0002 |
| Our DFT code | r2scan+rvv10 | 500 | In8Te2Cl32 | 30.420 | 13 | −93568.43677 | 1.2302 4.6064 | −0.132 | 0.0013 |
| Our DFT code | r2scan+rvv10 | 500 | In8Te2Cl32 | 29.227 | 13 | −93568.41147 | 1.6276 4.9494 | 0.317 | 0.0002 |
| Our DFT code | r2scan+rvv10 | 500 | In8Te2Cl32 | 30.420 | 13 | −93568.43675 | 1.2302 4.6056 | −0.134 | 0.0012 |
| Our DFT code | hse06 | 500 | In8Te2Cl32 | 29.818 | 4 | −93389.81157 | 1.0673 5.0265 |  |  |
| Our DFT code | r2scan+rvv10 | 500 | In8Te2Cl32 | 29.227 | 6 | −93568.41147 | 1.6276 4.9843 |  |  |
| Our DFT code | r2scan+rvv10 | 500 | In8Te2Cl32 | 29.818 | 6 | −93568.44156 | 1.4263 4.8210 |  |  |
| Our DFT code | r2scan+rvv10 | 500 | In8Te2Cl32 | 30.420 | 6 | −93568.43676 | 1.2302 4.6578 |  |  |
| Our DFT code | hse06 | 500 | In8Te2Cl32 | 29.227 | 4 | −93389.62313 | 1.2707 5.2131 |  |  |
| Our DFT code | hse06 | 500 | In8Te2Cl32 | 29.818 | 4 | −93389.81605 | 1.0701 5.0488 |  |  |
| Our DFT code | hse06 | 500 | In8Te2Cl32 | 30.420 | 4 | −93389.97242 | 0.8743 4.8846 |  |  |
